# Powder patterns and thermal motion: V2CrGeF20, polymorph F2-16

DFT here is VASP in r²SCAN+rVV10.

The nominal charges in V2CrGeF20 are V +5, Cr +6, Ge +4 and F -1.

Conventional cell of polymorph F2-16 in DFT, without thermal expansion
| Space group | a (Å) | b | c | α (°) | β | γ |
| --- | --- | --- | --- | --- | --- | --- |
| P1 | 5.400 | 11.185 | 11.714 | 68.7 | 76.7 | 90.0 |

Its highest X-ray peaks from 2θ = 3.1° to 70°, simulated for a wavelength of 1.5406 Å and lines 0.12° wide, each given by the reflection that adds the most at its top, and how far the learned potential's own cell would shift that
| h k l | d (Å) | 2θ (°) | Peak's height (highest = 100) | Shift in 2θ (°) |
| --- | --- | --- | --- | --- |
| 0 0 1 | 10.577 | 8.35 | 28 | −0.09 |
| 0 1 2 | 5.639 | 15.70 | 28 | −0.18 |
| 0 2 0 | 5.189 | 17.07 | 100 | −0.29 |
| 1 2 2 | 3.749 | 23.71 | 29 | −0.14 |
| 1 0 3 | 3.330 | 26.75 | 62 | −0.13 |
| 1 2 3 | 3.273 | 27.22 | 31 | −0.19 |

Mean square displacements in F2-16 at 300 K, in the learned potential (Å²)
| F | V | Cr | Ge |
| --- | --- | --- | --- |
| 0.0412 | 0.0298 | 0.0249 | 0.0172 |

Limits and warnings
Texture, absorption, anomalous scattering and diffuse scattering are left out.
No thermal expansion could be calculated for F2-16, so its cell is the static one, and a warm sample's lines would shift.
The neutron pattern is the nuclei's alone, with no magnetic lines.
With the force constants interpolated between the supercell's own wave vectors, F2-16 has imaginary modes down to 0.30i THz, which are left out of any sum that meets them. At q = (0, 0, 1/6) in the conventional cell's reciprocal axes, interpolation gives 0.30i THz, and a supercell that holds that wave vector gives 0.22 THz. So that mode is an artefact of the interpolation.
In F2-16 42% of the rms force at 300 K isn't harmonic, so its values at that temperature and above are rough.
No separate long-range electric term is added to the phonons, so the splitting of longitudinal from transverse optical modes is missing at Γ and rough near it.
